# Local structure and the atoms' vibrations: TiMn2Se4O2, polymorph S2

The nominal charges in TiMn2Se4O2 are Ti +4, Mn +4, Se -2 and O -2.

Local structure and the atoms' vibrations of polymorph S2: near contacts, from the learned potential's harmonic phonons
Polymorph S2's values are those of ordering S2 (P2_1, 18 atoms) alone. It stands for 100% of the weight at 300 K, which is its own and that of any other orderings that weren't calculated and are assigned to it. It is periodic, so disorder among the sites isn't included.
| Pair | Contacts in the primitive cell | Mean length (Å) | Static variance (Å²) | Thermal σ² at 20 K (Å²) | At 300 K | Range of lengths (Å) | Range of σ² at 300 K |
| --- | --- | --- | --- | --- | --- | --- | --- |
| Ti–O | 6 | 1.860 | 0.0020 | 0.0025 | 0.0031 | 1.802 to 1.911 | 0.0024 to 0.0036 |
| Mn–O | 6 | 2.123 | 0.0009 | 0.0039 | 0.0067 | 2.087 to 2.159 | 0.0059 to 0.0076 |
| Ti–Se | 6 | 2.715 | 0.0044 | 0.0027 | 0.0074 | 2.651 to 2.806 | 0.0057 to 0.0105 |
| Mn–Se | 18 | 2.732 | 0.0111 | 0.0035 | 0.0122 | 2.625 to 2.918 | 0.0068 to 0.0264 |
| Se–Se | 4 | 2.385 | 0.0000 | 0.0016 | 0.0031 | 2.380 to 2.389 | 0.0029 to 0.0032 |

The atoms' vibrations in S2, where β is the reduced partition function ratio for a nominal isotope one unit heavier than the element's mean mass
| Element | Kinetic energy at 300 K (meV) | Mean force constant (N/m) | 1000 ln β per mass unit at 300 K | At 600 K |
| --- | --- | --- | --- | --- |
| O | 51.39 | 178 | 28.71 | 7.74 |
| Ti | 46.78 | 330 | 6.33 | 1.68 |
| Mn | 40.78 | 89 | 1.38 | 0.35 |
| Se | 40.72 | 124 | 0.94 | 0.24 |

Limits and warnings
The motion is harmonic, so the peaks are symmetric. These values have no error bar of their own.
The potential has no spins, so magnetic order, its heat capacity and its coupling to the lattice are left out.
For Mn in S2 44% of the rms force isn't harmonic at 600 K, so that element's motion is rough from there.
No separate long-range electric term is added to the phonons, so the splitting of longitudinal from transverse optical modes is missing at Γ and rough near it.

Wall time and hardware
The phonons, the pair distributions and the neutron spectra together, in the learned potential, for S2 (18 atoms in the cell): 19 s on one H100 and 20 CPU cores, both shared with up to five other calculations.
